# More states and competing phases in DFT: Sr3V5F26

DFT here is VASP in r²SCAN+rVV10.

S18, as DFT relaxed it:
P1; a 5.157, b 8.783, c 10.933, α 68.9, β 84.4, γ 82.5
Sr 0.066 0.264 0.532
Sr 0.935 0.508 0.875
Sr 0.986 0.053 0.166
V 0.342 0.870 0.877
V 0.471 0.350 0.209
V 0.664 0.894 0.554
V 0.536 0.262 0.822
V 0.520 0.661 0.346
F 0.726 0.213 0.964
F 0.596 0.030 0.853
F 0.726 0.815 0.231
F 0.369 0.023 0.498
F 0.217 0.905 0.026
F 0.416 0.292 0.669
F 0.902 0.732 0.640
F 0.231 0.232 0.927
F 0.856 0.330 0.727
F 0.312 0.445 0.059
F 0.862 0.972 0.403
F 0.459 0.814 0.719
F 0.631 0.280 0.358
F 0.592 0.713 0.948
F 0.091 0.736 0.899
F 0.238 0.805 0.297
F 0.158 0.038 0.766
F 0.466 0.479 0.809
F 0.152 0.324 0.300
F 0.301 0.513 0.453
F 0.774 0.047 0.608
F 0.802 0.526 0.410
F 0.536 0.741 0.490
F 0.803 0.362 0.114
F 0.467 0.142 0.202
F 0.491 0.571 0.214
Sr has 8 to 10 F at 2.35–2.81 Å; V has 6 F at 1.76–1.98 Å.

The relaxation of S18 on the coarser k-mesh, printed by the script:
step   energy/eV  volume/Å³  force/(eV/Å)  pressure/GPa  cycles
   1  -328.91875    463.872        0.4042         1.043       5
   2   -328.9199    454.651        0.4177         1.801      16
   3  -328.96675    458.368        0.1116        -0.004      19
   4  -328.96854    458.149        0.0791        -0.173      18
   5  -328.97391    457.188        0.0696        -0.057      20
   6  -328.97524    456.521        0.0913         0.025      19
   7  -328.97778    455.777        0.0613         0.114      15
   8  -328.97697    457.545        0.0563        -0.035      16
   9  -328.97833    457.188        0.0256         0.001      17

VASP's OSZICAR for S18, on the final 5×3×3 k-mesh:
       N       E                     dE             d eps       ncg     rms          rms(c)
DAV:   1    -0.328979354095E+03   -0.32898E+03   -0.10432E-04 22108   0.924E-02    0.500E-03
DAV:   2    -0.328979354000E+03    0.94264E-07   -0.60963E-06 13984   0.304E-02    0.470E-03
DAV:   3    -0.328979353844E+03    0.15690E-06   -0.26092E-06 13064   0.203E-02    0.353E-03
DAV:   4    -0.328979353919E+03   -0.75190E-07   -0.17933E-06 12008   0.163E-02    0.331E-03
DAV:   5    -0.328979353996E+03   -0.77536E-07   -0.12685E-06 11200   0.137E-02
   1 F= -.32897935E+03 E0= -.32897935E+03  d E =-.909066E-14  mag=     5.0000

S26, as DFT relaxed it:
P1; a 4.972, b 9.281, c 10.902, α 112.1, β 91.3, γ 103.9
Sr 0.185 0.131 0.723
Sr 0.056 0.662 0.442
Sr 0.885 0.914 0.100
V 0.511 0.285 0.120
V 0.482 0.418 0.589
V 0.129 0.545 0.051
V 0.600 0.852 0.775
V 0.533 0.999 0.409
F 0.452 0.870 0.924
F 0.255 0.176 0.189
F 0.342 0.946 0.250
F 0.985 0.657 0.975
F 0.757 0.399 0.030
F 0.721 0.069 0.811
F 0.031 0.662 0.210
F 0.928 0.868 0.864
F 0.286 0.849 0.676
F 0.832 0.510 0.575
F 0.475 0.681 0.079
F 0.278 0.436 0.147
F 0.137 0.316 0.598
F 0.715 0.427 0.274
F 0.729 0.150 0.103
F 0.537 0.791 0.379
F 0.312 0.170 0.958
F 0.761 0.808 0.620
F 0.854 0.038 0.336
F 0.711 0.070 0.573
F 0.177 0.400 0.899
F 0.513 0.221 0.451
F 0.195 0.957 0.484
F 0.467 0.618 0.724
F 0.588 0.348 0.715
F 0.347 0.490 0.467
Sr has 8 F at 2.41–2.70 Å; V has 6 F at 1.77–1.97 Å.

The relaxation of S26 on the coarser k-mesh, printed by the script:
step   energy/eV  volume/Å³  force/(eV/Å)  pressure/GPa  cycles
   1  -328.87112    463.806        0.4253         1.071       5
   2  -328.89201    454.582        0.4703         1.441      23
   3  -328.94097    451.046        0.3524        -0.044      23
   4  -328.95734    450.928        0.4253        -0.878      20
   5  -328.97743    452.552         0.195        -0.638      17
   6  -328.99716    450.536        0.1908         0.186      17
   7  -329.00698    449.746        0.2177         0.165      17
   8  -329.01464    449.467        0.1195        -0.165      17
   9  -329.01992    449.827        0.0816        -0.056      18
  10   -329.0221    449.075        0.0565         0.026      20
  11  -329.02316    448.413        0.0404        -0.047      22
  12  -329.02279    446.861        0.0562        -0.086      17
  13  -329.02458     447.08        0.0195         0.182      20
  14  -328.98805    454.931        0.1644        -0.164      20
  15  -329.02426    448.897        0.0302             0      18

VASP's OSZICAR for S26, on the final 5×3×3 k-mesh:
       N       E                     dE             d eps       ncg     rms          rms(c)
DAV:   1     0.742799477747E+04    0.74280E+04   -0.13324E+05 17808   0.202E+03
DAV:   2     0.121756075551E+04   -0.62104E+04   -0.59694E+04 22674   0.114E+03
DAV:   3    -0.203374591542E+03   -0.14209E+04   -0.13097E+04 30652   0.578E+02
DAV:   4    -0.474712233773E+03   -0.27134E+03   -0.26366E+03 32520   0.333E+02
DAV:   5    -0.505302314892E+03   -0.30590E+02   -0.29886E+02 32752   0.986E+01
DAV:   6    -0.509389713651E+03   -0.40874E+01   -0.39564E+01 32552   0.417E+01    0.516E+01
DAV:   7    -0.341590890990E+03    0.16780E+03   -0.99077E+01 29584   0.773E+01    0.354E+01
DAV:   8    -0.331917603732E+03    0.96733E+01   -0.50859E+01 31408   0.453E+01    0.336E+01
DAV:   9    -0.329762019319E+03    0.21556E+01   -0.45341E+01 31992   0.394E+01    0.339E+01
DAV:  10    -0.328047362312E+03    0.17147E+01   -0.28142E+01 31696   0.230E+01    0.233E+01
DAV:  11    -0.328103408528E+03   -0.56046E-01   -0.89482E-01 31600   0.912E+00    0.208E+01
DAV:  12    -0.328217193188E+03   -0.11378E+00   -0.10418E+00 32144   0.516E+00    0.194E+01
DAV:  13    -0.328687533131E+03   -0.47034E+00   -0.60961E-01 30552   0.583E+00    0.170E+01
DAV:  14    -0.328223306602E+03    0.46423E+00   -0.33080E+00 30448   0.250E+01    0.173E+01
DAV:  15    -0.328108182298E+03    0.11512E+00   -0.10999E+00 31664   0.828E+00    0.157E+01
DAV:  16    -0.327976151725E+03    0.13203E+00   -0.10950E+00 30680   0.138E+01    0.816E+00
DAV:  17    -0.328199333253E+03   -0.22318E+00   -0.44143E-01 30952   0.631E+00    0.695E+00
DAV:  18    -0.328819536620E+03   -0.62020E+00   -0.23950E-01 31336   0.633E+00    0.407E+00
DAV:  19    -0.329031498229E+03   -0.21196E+00   -0.18116E-01 32080   0.428E+00    0.217E+00
DAV:  20    -0.329049381971E+03   -0.17884E-01   -0.64748E-02 32672   0.228E+00    0.139E+00
DAV:  21    -0.329029386103E+03    0.19996E-01   -0.38432E-02 32296   0.234E+00    0.916E-01
DAV:  22    -0.329031484396E+03   -0.20983E-02   -0.21477E-02 31912   0.142E+00    0.629E-01
DAV:  23    -0.329028635718E+03    0.28487E-02   -0.60672E-03 32400   0.870E-01    0.473E-01
DAV:  24    -0.329027392002E+03    0.12437E-02   -0.30912E-03 31816   0.656E-01    0.347E-01
DAV:  25    -0.329026133647E+03    0.12584E-02   -0.29988E-03 31720   0.642E-01    0.248E-01
DAV:  26    -0.329025246017E+03    0.88763E-03   -0.33751E-03 31712   0.672E-01    0.162E-01
DAV:  27    -0.329025408283E+03   -0.16227E-03   -0.19111E-03 31400   0.312E-01    0.122E-01
DAV:  28    -0.329025408724E+03   -0.44054E-06   -0.46654E-04 28416   0.199E-01    0.787E-02
DAV:  29    -0.329025406337E+03    0.23873E-05   -0.50383E-04 27848   0.189E-01    0.492E-02
DAV:  30    -0.329025426597E+03   -0.20260E-04   -0.27061E-04 25824   0.119E-01    0.358E-02
DAV:  31    -0.329025442933E+03   -0.16336E-04   -0.12566E-04 20976   0.696E-02    0.326E-02
DAV:  32    -0.329025457300E+03   -0.14367E-04   -0.78992E-05 14472   0.785E-02    0.226E-02
DAV:  33    -0.329025466676E+03   -0.93756E-05   -0.13202E-04 16024   0.654E-02    0.213E-02
DAV:  34    -0.329025466772E+03   -0.96617E-07   -0.29111E-05 13088   0.718E-02
   1 F= -.32902547E+03 E0= -.32902547E+03  d E =-.516352E-46  mag=     5.0002

S29, as DFT relaxed it:
P1; a 5.155, b 9.101, c 11.067, α 67.5, β 82.7, γ 78.3
Sr 0.514 0.632 0.174
Sr 0.450 0.445 0.798
Sr 0.356 0.918 0.481
V 0.781 0.246 0.512
V 0.041 0.070 0.985
V 0.950 0.635 0.472
V 0.145 0.290 0.187
V 0.034 0.762 0.859
F 0.973 0.186 0.362
F 0.570 0.102 0.529
F 0.766 0.859 0.762
F 0.260 0.685 0.373
F 0.998 0.415 0.483
F 0.823 0.398 0.138
F 0.113 0.552 0.622
F 0.422 0.143 0.268
F 0.188 0.455 0.233
F 0.324 0.165 0.907
F 0.899 0.844 0.472
F 0.608 0.292 0.648
F 0.748 0.005 0.060
F 0.047 0.103 0.594
F 0.622 0.622 0.568
F 0.269 0.770 0.709
F 0.593 0.402 0.387
F 0.351 0.360 0.040
F 0.063 0.977 0.856
F 0.345 0.678 0.944
F 0.782 0.702 0.323
F 0.863 0.728 0.020
F 0.994 0.563 0.867
F 0.052 0.134 0.132
F 0.253 0.885 0.085
F 0.847 0.268 0.882
Sr has 8 F at 2.33–2.80 Å; V has 6 F at 1.73–2.03 Å.

The relaxation of S29 on the coarser k-mesh, printed by the script:
step   energy/eV  volume/Å³  force/(eV/Å)  pressure/GPa  cycles
   1  -328.78502    475.636        0.4091         1.003      25
   2  -328.79178    466.183        0.4001         1.625      14
   3  -328.83137    468.701        0.0972        -0.044      17
   4  -328.83036    470.744        0.0867        -0.281      15
   5  -328.83924    469.225        0.0314         0.004      16
   6  -328.83878    467.054        0.0478         0.076      19
   7  -328.84108    467.045        0.0358         0.073      16
   8  -328.84108    468.991        0.0442        -0.133      17
   9    -328.842    467.791        0.0131          0.11      14
  10  -328.80142    476.593        0.2182        -0.601      19
  11  -328.84182    469.031        0.0285        -0.052      17

VASP's OSZICAR for S29, on the final 5×3×3 k-mesh:
       N       E                     dE             d eps       ncg     rms          rms(c)
DAV:   1     0.731907613283E+04    0.73191E+04   -0.13277E+05 17976   0.202E+03
DAV:   2     0.121660075087E+04   -0.61025E+04   -0.58600E+04 22808   0.113E+03
DAV:   3    -0.200939848842E+03   -0.14175E+04   -0.13090E+04 30660   0.578E+02
DAV:   4    -0.474156356688E+03   -0.27322E+03   -0.26566E+03 32608   0.334E+02
DAV:   5    -0.505321863966E+03   -0.31166E+02   -0.30403E+02 32744   0.986E+01
DAV:   6    -0.509642199215E+03   -0.43203E+01   -0.41652E+01 32656   0.418E+01    0.537E+01
DAV:   7    -0.338697158529E+03    0.17095E+03   -0.14031E+02 29712   0.804E+01    0.331E+01
DAV:   8    -0.330083072488E+03    0.86141E+01   -0.72724E+01 31560   0.494E+01    0.291E+01
DAV:   9    -0.328233082610E+03    0.18500E+01   -0.15300E+01 32248   0.307E+01    0.250E+01
DAV:  10    -0.328186196273E+03    0.46886E-01   -0.40853E+00 32288   0.136E+01    0.209E+01
DAV:  11    -0.328430211224E+03   -0.24401E+00   -0.32860E-01 31512   0.581E+00    0.184E+01
DAV:  12    -0.328512312961E+03   -0.82102E-01   -0.25237E+00 30216   0.161E+01    0.700E+00
DAV:  13    -0.328753563410E+03   -0.24125E+00   -0.71096E-01 31696   0.999E+00    0.458E+00
DAV:  14    -0.328847566169E+03   -0.94003E-01   -0.14190E-01 32152   0.418E+00    0.299E+00
DAV:  15    -0.328849173664E+03   -0.16075E-02   -0.98288E-02 31928   0.425E+00    0.164E+00
DAV:  16    -0.328842169922E+03    0.70037E-02   -0.70687E-02 31656   0.352E+00    0.664E-01
DAV:  17    -0.328842468961E+03   -0.29904E-03   -0.21426E-02 31872   0.122E+00    0.483E-01
DAV:  18    -0.328842524152E+03   -0.55191E-04   -0.43173E-03 31672   0.630E-01    0.332E-01
DAV:  19    -0.328842306102E+03    0.21805E-03   -0.22521E-03 31104   0.469E-01    0.180E-01
DAV:  20    -0.328842250796E+03    0.55306E-04   -0.10088E-03 31296   0.275E-01    0.112E-01
DAV:  21    -0.328842254567E+03   -0.37716E-05   -0.56103E-04 31008   0.196E-01    0.568E-02
DAV:  22    -0.328842266028E+03   -0.11460E-04   -0.14509E-04 26088   0.130E-01    0.455E-02
DAV:  23    -0.328842248305E+03    0.17723E-04   -0.28060E-05 15296   0.117E-01    0.208E-02
DAV:  24    -0.328842247631E+03    0.67384E-06   -0.74571E-05 19432   0.601E-02
   1 F= -.32884225E+03 E0= -.32884225E+03  d E =-.130914E-13  mag=     4.9999

S30, as DFT relaxed it:
P1; a 5.144, b 9.895, c 11.281, α 64.1, β 89.2, γ 88.0
Sr 0.916 0.352 0.999
Sr 0.818 0.909 0.320
Sr 0.818 0.228 0.680
V 0.515 0.606 0.731
V 0.515 0.336 0.270
V 0.326 0.076 0.998
V 0.317 0.003 0.552
V 0.316 0.555 0.449
F 0.168 0.375 0.544
F 0.016 0.032 0.622
F 0.709 0.469 0.140
F 0.446 0.248 0.002
F 0.273 0.594 0.599
F 0.712 0.610 0.859
F 0.244 0.530 0.838
F 0.669 0.418 0.773
F 0.673 0.190 0.230
F 0.243 0.364 0.164
F 0.626 0.463 0.519
F 0.469 0.092 0.644
F 0.016 0.657 0.376
F 0.171 0.919 0.454
F 0.094 0.217 0.864
F 0.728 0.292 0.402
F 0.726 0.692 0.598
F 0.627 0.981 0.485
F 0.365 0.496 0.309
F 0.277 0.191 0.402
F 0.473 0.732 0.360
F 0.366 0.806 0.692
F 0.164 0.930 0.991
F 0.578 0.091 0.878
F 0.553 0.964 0.130
F 0.075 0.081 0.126
Sr has 7 or 10 F at 2.39–2.87 Å; V has 6 F at 1.73–2.00 Å.

The relaxation of S30 on the coarser k-mesh, printed by the script:
step   energy/eV  volume/Å³  force/(eV/Å)  pressure/GPa  cycles
   1  -328.68867      519.6        0.4448         0.949       5
   2  -328.68019    509.274        0.4143          1.38      19
   3  -328.73202    517.606        0.1363        -0.064      20
   4  -328.73777    517.307        0.1051        -0.215      16
   5  -328.74318    515.221        0.0649         0.104      21
   6  -328.74492    516.396        0.0356         0.028      20

VASP's OSZICAR for S30, on the final 5×3×3 k-mesh:
       N       E                     dE             d eps       ncg     rms          rms(c)
DAV:   1     0.720511641240E+04    0.72051E+04   -0.13232E+05 17824   0.194E+03
DAV:   2     0.126316163317E+04   -0.59420E+04   -0.56908E+04 22968   0.110E+03
DAV:   3    -0.186216453581E+03   -0.14494E+04   -0.13439E+04 30566   0.576E+02
DAV:   4    -0.472592424363E+03   -0.28638E+03   -0.27911E+03 32640   0.339E+02
DAV:   5    -0.505388836826E+03   -0.32796E+02   -0.32025E+02 32672   0.100E+02
DAV:   6    -0.509978542359E+03   -0.45897E+01   -0.44354E+01 32672   0.418E+01    0.543E+01
DAV:   7    -0.337315701884E+03    0.17266E+03   -0.14337E+02 29536   0.807E+01    0.311E+01
DAV:   8    -0.329520009758E+03    0.77957E+01   -0.50243E+01 31048   0.506E+01    0.323E+01
DAV:   9    -0.328038756961E+03    0.14813E+01   -0.36659E+01 31648   0.330E+01    0.239E+01
DAV:  10    -0.328179421184E+03   -0.14066E+00   -0.39421E+00 30896   0.130E+01    0.228E+01
DAV:  11    -0.327901697807E+03    0.27772E+00   -0.14972E+00 31640   0.661E+00    0.211E+01
DAV:  12    -0.332672846876E+03   -0.47711E+01   -0.27113E+01 30384   0.311E+01    0.371E+01
DAV:  13    -0.329390371520E+03    0.32825E+01   -0.13474E+01 31680   0.113E+01    0.247E+01
DAV:  14    -0.328331792578E+03    0.10586E+01   -0.57632E-01 30920   0.876E+00    0.223E+01
DAV:  15    -0.328005809195E+03    0.32598E+00   -0.49414E+00 31248   0.571E+00    0.854E+00
DAV:  16    -0.328345262946E+03   -0.33945E+00   -0.26228E-01 30120   0.392E+00    0.756E+00
DAV:  17    -0.328577073733E+03   -0.23181E+00   -0.48151E-01 31592   0.878E+00    0.485E+00
DAV:  18    -0.328604725065E+03   -0.27651E-01   -0.17748E-01 32184   0.341E+00    0.414E+00
DAV:  19    -0.328587480590E+03    0.17244E-01   -0.60063E-02 32000   0.372E+00    0.369E+00
DAV:  20    -0.328629924839E+03   -0.42444E-01   -0.87969E-02 31744   0.366E+00    0.304E+00
DAV:  21    -0.328618146876E+03    0.11778E-01   -0.60700E-02 32016   0.203E+00    0.276E+00
DAV:  22    -0.328633534948E+03   -0.15388E-01   -0.11909E-02 32672   0.604E-01    0.261E+00
DAV:  23    -0.328647257750E+03   -0.13723E-01   -0.17944E-03 31936   0.439E-01    0.251E+00
DAV:  24    -0.328690252168E+03   -0.42994E-01   -0.18208E-02 31136   0.150E+00    0.209E+00
DAV:  25    -0.328723328626E+03   -0.33076E-01   -0.46949E-02 31088   0.139E+00    0.177E+00
DAV:  26    -0.328750219415E+03   -0.26891E-01   -0.45594E-02 31488   0.143E+00    0.174E+00
DAV:  27    -0.328750477598E+03   -0.25818E-03   -0.12622E-01 31352   0.229E+00    0.121E+00
DAV:  28    -0.328750518441E+03   -0.40844E-04   -0.10291E-02 31632   0.663E-01    0.111E+00
DAV:  29    -0.328755835819E+03   -0.53174E-02   -0.10562E-02 30752   0.868E-01    0.109E+00
DAV:  30    -0.328754598873E+03    0.12369E-02   -0.10639E-02 32024   0.625E-01    0.103E+00
DAV:  31    -0.328752742819E+03    0.18561E-02   -0.29955E-03 31944   0.632E-01    0.876E-01
DAV:  32    -0.328749503862E+03    0.32390E-02   -0.58753E-03 30920   0.817E-01    0.697E-01
DAV:  33    -0.328748264528E+03    0.12393E-02   -0.29123E-03 31936   0.421E-01    0.629E-01
DAV:  34    -0.328747767298E+03    0.49723E-03   -0.60472E-04 30384   0.387E-01    0.506E-01
DAV:  35    -0.328746877162E+03    0.89014E-03   -0.36635E-03 30968   0.564E-01    0.381E-01
DAV:  36    -0.328746479887E+03    0.39728E-03   -0.17077E-03 31864   0.372E-01    0.289E-01
DAV:  37    -0.328746197379E+03    0.28251E-03   -0.10838E-03 25872   0.273E-01    0.236E-01
DAV:  38    -0.328746000076E+03    0.19730E-03   -0.23788E-03 29496   0.334E-01    0.179E-01
DAV:  39    -0.328745802017E+03    0.19806E-03   -0.29078E-03 31224   0.360E-01    0.127E-01
DAV:  40    -0.328745698734E+03    0.10328E-03   -0.45321E-04 30712   0.150E-01    0.989E-02
DAV:  41    -0.328745552965E+03    0.14577E-03   -0.48506E-04 18848   0.265E-01    0.559E-02
DAV:  42    -0.328745526547E+03    0.26419E-04   -0.44872E-04 30360   0.136E-01    0.341E-02
DAV:  43    -0.328745523398E+03    0.31487E-05   -0.10588E-04 19624   0.803E-02    0.332E-02
DAV:  44    -0.328745523740E+03   -0.34219E-06   -0.55946E-05 13384   0.495E-02
   1 F= -.32874552E+03 E0= -.32874552E+03  d E =-.561428E-35  mag=     2.9992

S32, as DFT relaxed it:
P-1; a 5.268, b 10.147, c 10.463, α 115.0, β 99.1, γ 98.7
Sr 2i 0.670 0.859 0.695
Sr 1c 0.000 0.500 0.000
V 2i 0.350 0.202 0.961
V 2i 0.022 0.770 0.362
V 1g 0.000 0.500 0.500
F 2i 0.494 0.900 0.175
F 2i 0.629 0.371 0.041
F 2i 0.658 0.402 0.434
F 2i 0.264 0.221 0.571
F 2i 0.064 0.037 0.883
F 2i 0.520 0.849 0.900
F 2i 0.757 0.308 0.746
F 2i 0.838 0.684 0.927
F 2i 0.745 0.156 0.462
F 2i 0.215 0.295 0.832
F 2i 0.084 0.331 0.370
F 2i 0.893 0.050 0.634
F 2i 0.042 0.433 0.646
Sr has 8 F at 2.38–2.64 Å; V has 6 F at 1.75–2.05 Å.

The relaxation of S32 on the coarser k-mesh, printed by the script:
step   energy/eV  volume/Å³  force/(eV/Å)  pressure/GPa  cycles
   1  -328.70242    492.828        0.3504         1.053      29
   2  -328.70343    483.035        0.3581         1.472      17
   3  -328.74354    488.056        0.1477         0.095      20
   4  -328.74432    490.785        0.1416        -0.539      15
   5  -328.76234    486.724        0.1375        -0.101      14
   6   -328.7683    485.174        0.1579        -0.189      15
   7  -328.77591    483.855        0.2321        -0.043      17
   8  -328.79261     484.76        0.1187          0.16      17
   9  -328.79376    484.598        0.1157         0.019      18
  10  -328.79763    484.575         0.054         0.156      23
  11  -328.79806    485.689        0.0417        -0.022      20
  12  -328.79925    485.234        0.0102         0.015      20

VASP's OSZICAR for S32, on the final 5×3×3 k-mesh:
       N       E                     dE             d eps       ncg     rms          rms(c)
DAV:   1     0.727530834199E+04    0.72753E+04   -0.13287E+05 17888   0.197E+03
DAV:   2     0.124170906004E+04   -0.60336E+04   -0.57872E+04 22994   0.112E+03
DAV:   3    -0.193625243842E+03   -0.14353E+04   -0.13276E+04 30716   0.577E+02
DAV:   4    -0.472978206524E+03   -0.27935E+03   -0.27185E+03 32560   0.334E+02
DAV:   5    -0.505037739393E+03   -0.32060E+02   -0.31278E+02 32744   0.993E+01
DAV:   6    -0.509424628333E+03   -0.43869E+01   -0.42245E+01 32544   0.418E+01    0.532E+01
DAV:   7    -0.337200639637E+03    0.17222E+03   -0.13694E+02 29200   0.785E+01    0.299E+01
DAV:   8    -0.328005638836E+03    0.91950E+01   -0.73096E+01 30784   0.568E+01    0.249E+01
DAV:   9    -0.328198546401E+03   -0.19291E+00   -0.75165E+00 31184   0.252E+01    0.208E+01
DAV:  10    -0.328409794982E+03   -0.21125E+00   -0.76581E-01 31888   0.862E+00    0.188E+01
DAV:  11    -0.328429192315E+03   -0.19397E-01   -0.26352E+00 29784   0.161E+01    0.502E+00
DAV:  12    -0.328723057305E+03   -0.29386E+00   -0.49945E-01 31704   0.772E+00    0.337E+00
DAV:  13    -0.328783402410E+03   -0.60345E-01   -0.94285E-02 32280   0.330E+00    0.227E+00
DAV:  14    -0.328791831703E+03   -0.84293E-02   -0.37335E-02 31256   0.245E+00    0.110E+00
DAV:  15    -0.328794222342E+03   -0.23906E-02   -0.21821E-02 32232   0.155E+00    0.492E-01
DAV:  16    -0.328795809142E+03   -0.15868E-02   -0.46161E-03 31520   0.595E-01    0.320E-01
DAV:  17    -0.328796103976E+03   -0.29483E-03   -0.40800E-03 31536   0.698E-01    0.199E-01
DAV:  18    -0.328796320885E+03   -0.21691E-03   -0.10225E-03 32288   0.290E-01    0.136E-01
DAV:  19    -0.328796405524E+03   -0.84639E-04   -0.38317E-04 28624   0.194E-01    0.943E-02
DAV:  20    -0.328796446983E+03   -0.41460E-04   -0.43336E-04 26592   0.157E-01    0.607E-02
DAV:  21    -0.328796478898E+03   -0.31915E-04   -0.21133E-04 21848   0.114E-01    0.413E-02
DAV:  22    -0.328796496636E+03   -0.17738E-04   -0.19601E-04 23120   0.104E-01    0.302E-02
DAV:  23    -0.328796506996E+03   -0.10360E-04   -0.89261E-05 17640   0.715E-02    0.195E-02
DAV:  24    -0.328796518466E+03   -0.11470E-04   -0.43553E-05 15960   0.641E-02    0.113E-02
DAV:  25    -0.328796520226E+03   -0.17604E-05   -0.15601E-05 11264   0.428E-02
   1 F= -.32879652E+03 E0= -.32879652E+03  d E =-.352148E-14  mag=     5.0000

S34, as DFT relaxed it:
P1; a 5.207, b 9.044, c 10.642, α 70.7, β 89.6, γ 77.4
Sr 0.671 0.802 0.144
Sr 0.864 0.276 0.536
Sr 0.770 0.448 0.947
V 0.234 0.461 0.245
V 0.077 0.058 0.297
V 0.194 0.807 0.831
V 0.400 0.191 0.819
V 0.511 0.703 0.544
F 0.385 0.400 0.114
F 0.569 0.697 0.377
F 0.057 0.631 0.858
F 0.019 0.933 0.683
F 0.958 0.900 0.265
F 0.916 0.206 0.139
F 0.444 0.380 0.832
F 0.263 0.916 0.463
F 0.547 0.082 0.989
F 0.280 0.277 0.637
F 0.741 0.814 0.549
F 0.261 0.669 0.183
F 0.460 0.713 0.732
F 0.352 0.989 0.814
F 0.190 0.239 0.336
F 0.718 0.153 0.754
F 0.906 0.529 0.137
F 0.736 0.502 0.621
F 0.469 0.704 0.962
F 0.073 0.240 0.872
F 0.539 0.407 0.349
F 0.812 0.107 0.394
F 0.979 0.861 0.951
F 0.232 0.624 0.566
F 0.035 0.499 0.374
F 0.382 0.022 0.226
Sr has 7 or 8 F at 2.39–2.78 Å; V has 6 F at 1.73–2.04 Å.

The relaxation of S34 on the coarser k-mesh, printed by the script:
step   energy/eV  volume/Å³  force/(eV/Å)  pressure/GPa  cycles
   1  -328.78147    464.546        0.3945             1       5
   2  -328.78361    455.313        0.4229         1.614      15
   3  -328.82068    459.903         0.113        -0.066      16
   4  -328.81504    462.079        0.1504        -0.462      20
   5  -328.82758    460.317        0.0353          0.05      16

VASP's OSZICAR for S34, on the final 5×3×3 k-mesh:
       N       E                     dE             d eps       ncg     rms          rms(c)
DAV:   1     0.736884893638E+04    0.73688E+04   -0.13321E+05 17888   0.200E+03
DAV:   2     0.122294692082E+04   -0.61459E+04   -0.59050E+04 22788   0.114E+03
DAV:   3    -0.199952204964E+03   -0.14229E+04   -0.13144E+04 30620   0.577E+02
DAV:   4    -0.473598715466E+03   -0.27365E+03   -0.26591E+03 32592   0.335E+02
DAV:   5    -0.504897923116E+03   -0.31299E+02   -0.30581E+02 32744   0.993E+01
DAV:   6    -0.509214384885E+03   -0.43165E+01   -0.41591E+01 32600   0.423E+01    0.533E+01
DAV:   7    -0.338679390350E+03    0.17053E+03   -0.13270E+02 29432   0.800E+01    0.325E+01
DAV:   8    -0.329831063219E+03    0.88483E+01   -0.59750E+01 31320   0.493E+01    0.329E+01
DAV:   9    -0.328508213136E+03    0.13229E+01   -0.33145E+01 32464   0.330E+01    0.283E+01
DAV:  10    -0.327925022088E+03    0.58319E+00   -0.58150E+00 31376   0.138E+01    0.214E+01
DAV:  11    -0.328248082762E+03   -0.32306E+00   -0.73616E-01 31440   0.660E+00    0.194E+01
DAV:  12    -0.328707225779E+03   -0.45914E+00   -0.12384E+00 30848   0.120E+01    0.136E+01
DAV:  13    -0.328701823458E+03    0.54023E-02   -0.20374E+00 31440   0.150E+01    0.144E+01
DAV:  14    -0.328534658043E+03    0.16717E+00   -0.74389E-01 31208   0.561E+00    0.147E+01
DAV:  15    -0.328443683397E+03    0.90975E-01   -0.90790E-02 31224   0.214E+00    0.138E+01
DAV:  16    -0.328049459154E+03    0.39422E+00   -0.11918E+00 31112   0.698E+00    0.131E+01
DAV:  17    -0.327986660521E+03    0.62799E-01   -0.98549E+00 31024   0.178E+01    0.137E+01
DAV:  18    -0.328019747726E+03   -0.33087E-01   -0.69276E-01 28264   0.412E+00    0.985E+00
DAV:  19    -0.328213677847E+03   -0.19393E+00   -0.13007E-01 28752   0.341E+00    0.779E+00
DAV:  20    -0.328593787120E+03   -0.38011E+00   -0.33530E-01 31336   0.634E+00    0.488E+00
DAV:  21    -0.328753967504E+03   -0.16018E+00   -0.17895E-01 32304   0.335E+00    0.364E+00
DAV:  22    -0.328819560929E+03   -0.65593E-01   -0.55408E-02 32720   0.271E+00    0.271E+00
DAV:  23    -0.328841490383E+03   -0.21929E-01   -0.24028E-02 31856   0.195E+00    0.225E+00
DAV:  24    -0.328850621083E+03   -0.91307E-02   -0.19815E-02 32240   0.162E+00    0.199E+00
DAV:  25    -0.328854321149E+03   -0.37001E-02   -0.95774E-03 32000   0.145E+00    0.161E+00
DAV:  26    -0.328850387551E+03    0.39336E-02   -0.83420E-03 32360   0.107E+00    0.139E+00
DAV:  27    -0.328846851984E+03    0.35356E-02   -0.21800E-03 32184   0.557E-01    0.130E+00
DAV:  28    -0.328841474634E+03    0.53774E-02   -0.18671E-03 32128   0.832E-01    0.110E+00
DAV:  29    -0.328837559704E+03    0.39149E-02   -0.29702E-03 31504   0.706E-01    0.945E-01
DAV:  30    -0.328834994716E+03    0.25650E-02   -0.15367E-03 32056   0.587E-01    0.798E-01
DAV:  31    -0.328832383512E+03    0.26112E-02   -0.14916E-03 31512   0.605E-01    0.645E-01
DAV:  32    -0.328828723656E+03    0.36599E-02   -0.41411E-03 31920   0.114E+00    0.359E-01
DAV:  33    -0.328828099343E+03    0.62431E-03   -0.47001E-03 31120   0.618E-01    0.231E-01
DAV:  34    -0.328827915725E+03    0.18362E-03   -0.70644E-04 32456   0.319E-01    0.156E-01
DAV:  35    -0.328827874494E+03    0.41231E-04   -0.40570E-04 26776   0.220E-01    0.111E-01
DAV:  36    -0.328827897146E+03   -0.22652E-04   -0.33038E-04 24048   0.220E-01    0.941E-02
DAV:  37    -0.328827904557E+03   -0.74113E-05   -0.24819E-04 28984   0.116E-01    0.851E-02
DAV:  38    -0.328827874327E+03    0.30230E-04   -0.16294E-05 14512   0.932E-02    0.673E-02
DAV:  39    -0.328827861099E+03    0.13228E-04   -0.36584E-05 13384   0.716E-02    0.525E-02
DAV:  40    -0.328827854616E+03    0.64833E-05   -0.45704E-05 15152   0.619E-02
   1 F= -.32882785E+03 E0= -.32882785E+03  d E =-.160991E-22  mag=     4.9955

S35, as DFT relaxed it:
P1; a 5.343, b 8.939, c 10.443, α 108.9, β 91.4, γ 102.5
Sr 0.355 0.847 0.873
Sr 0.153 0.332 0.475
Sr 0.220 0.493 0.085
V 0.780 0.505 0.771
V 0.946 0.105 0.717
V 0.813 0.857 0.178
V 0.601 0.232 0.179
V 0.486 0.749 0.463
F 0.653 0.435 0.901
F 0.410 0.730 0.627
F 0.984 0.703 0.178
F 0.951 0.013 0.327
F 0.083 0.949 0.747
F 0.119 0.261 0.870
F 0.599 0.435 0.175
F 0.739 0.953 0.551
F 0.426 0.144 0.011
F 0.745 0.299 0.356
F 0.260 0.860 0.454
F 0.754 0.714 0.825
F 0.558 0.767 0.281
F 0.603 0.008 0.156
F 0.816 0.277 0.676
F 0.300 0.218 0.257
F 0.106 0.580 0.884
F 0.255 0.548 0.367
F 0.561 0.720 0.042
F 0.913 0.257 0.113
F 0.473 0.447 0.667
F 0.184 0.147 0.609
F 0.025 0.912 0.060
F 0.740 0.651 0.449
F 0.965 0.537 0.637
F 0.666 0.057 0.798
Sr has 7 or 8 F at 2.39–2.85 Å; V has 6 F at 1.74–2.01 Å.

The relaxation of S35 on the coarser k-mesh, printed by the script:
step   energy/eV  volume/Å³  force/(eV/Å)  pressure/GPa  cycles
   1  -328.79044    463.774        0.3884         1.005       5
   2  -328.79582    454.555        0.3956         1.623      17
   3  -328.83794    458.193        0.0867        -0.028      22
   4  -328.83918    459.429        0.0836        -0.244      19
   5  -328.84544    458.432        0.0631        -0.015      18
   6  -328.84676     457.52        0.0405        -0.019      29
   7  -328.85173    457.484         0.046        -0.013      22
   8  -328.85613    457.582        0.0727        -0.133      19
   9  -328.84843     456.37        0.1671        -0.139      22
  10  -328.85968    457.919         0.059         0.054      18
  11  -328.86004    457.919        0.0547         0.069      32
  12  -328.83717    448.814        0.0514         0.637      16
  13  -328.86191    458.407        0.0208        -0.014      23

VASP's OSZICAR for S35, on the final 5×3×3 k-mesh:
       N       E                     dE             d eps       ncg     rms          rms(c)
DAV:   1     0.728530817492E+04    0.72853E+04   -0.13342E+05 18027   0.198E+03
DAV:   2     0.115992154562E+04   -0.61254E+04   -0.58757E+04 22959   0.112E+03
DAV:   3    -0.226668162865E+03   -0.13866E+04   -0.12823E+04 30951   0.558E+02
DAV:   4    -0.478532425441E+03   -0.25186E+03   -0.24502E+03 33012   0.319E+02
DAV:   5    -0.505654083548E+03   -0.27122E+02   -0.26460E+02 33120   0.911E+01
DAV:   6    -0.509299856992E+03   -0.36458E+01   -0.34895E+01 33012   0.392E+01    0.530E+01
DAV:   7    -0.338639824948E+03    0.17066E+03   -0.12224E+02 29790   0.787E+01    0.339E+01
DAV:   8    -0.331828750427E+03    0.68111E+01   -0.75571E+01 31779   0.494E+01    0.367E+01
DAV:   9    -0.329388016656E+03    0.24407E+01   -0.41191E+01 32544   0.351E+01    0.294E+01
DAV:  10    -0.328317555836E+03    0.10705E+01   -0.19192E+00 32058   0.159E+01    0.252E+01
DAV:  11    -0.328104698197E+03    0.21286E+00   -0.11693E+00 31653   0.673E+00    0.237E+01
DAV:  12    -0.328014006632E+03    0.90692E-01   -0.22599E+00 31527   0.657E+00    0.194E+01
DAV:  13    -0.328419311589E+03   -0.40530E+00   -0.22887E-01 31005   0.563E+00    0.182E+01
DAV:  14    -0.328455732614E+03   -0.36421E-01   -0.31229E+00 30348   0.141E+01    0.960E+00
DAV:  15    -0.328288491105E+03    0.16724E+00   -0.11286E+00 32274   0.112E+01    0.635E+00
DAV:  16    -0.328537728140E+03   -0.24924E+00   -0.30979E-01 32760   0.579E+00    0.432E+00
DAV:  17    -0.328799827427E+03   -0.26210E+00   -0.16214E-01 32121   0.422E+00    0.306E+00
DAV:  18    -0.328879256554E+03   -0.79429E-01   -0.11181E-01 32508   0.305E+00    0.212E+00
DAV:  19    -0.328878105471E+03    0.11511E-02   -0.21876E-02 32733   0.155E+00    0.163E+00
DAV:  20    -0.328873234130E+03    0.48713E-02   -0.10874E-02 32121   0.141E+00    0.116E+00
DAV:  21    -0.328869586804E+03    0.36473E-02   -0.72545E-03 32076   0.112E+00    0.881E-01
DAV:  22    -0.328866701842E+03    0.28850E-02   -0.36553E-03 32463   0.947E-01    0.692E-01
DAV:  23    -0.328864182667E+03    0.25192E-02   -0.51432E-03 32823   0.130E+00    0.448E-01
DAV:  24    -0.328864178039E+03    0.46277E-05   -0.42041E-03 31842   0.570E-01    0.331E-01
DAV:  25    -0.328864044916E+03    0.13312E-03   -0.77270E-04 30978   0.250E-01    0.304E-01
DAV:  26    -0.328863594241E+03    0.45068E-03   -0.23797E-04 29295   0.206E-01    0.254E-01
DAV:  27    -0.328863083939E+03    0.51030E-03   -0.28685E-04 23985   0.313E-01    0.182E-01
DAV:  28    -0.328862833677E+03    0.25026E-03   -0.80636E-04 31464   0.262E-01    0.143E-01
DAV:  29    -0.328862760972E+03    0.72705E-04   -0.23918E-04 29007   0.121E-01    0.128E-01
DAV:  30    -0.328862744188E+03    0.16784E-04   -0.27429E-05 14661   0.458E-02    0.124E-01
DAV:  31    -0.328862582157E+03    0.16203E-03   -0.63506E-05 17883   0.182E-01    0.801E-02
DAV:  32    -0.328862512985E+03    0.69172E-04   -0.21860E-04 26361   0.132E-01    0.550E-02
DAV:  33    -0.328862501328E+03    0.11657E-04   -0.60738E-05 16524   0.693E-02    0.483E-02
DAV:  34    -0.328862478212E+03    0.23116E-04   -0.25555E-05 13581   0.950E-02    0.353E-02
DAV:  35    -0.328862474936E+03    0.32758E-05   -0.13980E-04 22338   0.707E-02    0.263E-02
DAV:  36    -0.328862473037E+03    0.18990E-05   -0.30054E-05 15318   0.455E-02
   1 F= -.32886247E+03 E0= -.32886247E+03  d E =-.139657E-46  mag=     5.0001

S36, as DFT relaxed it:
P1; a 5.200, b 9.948, c 10.617, α 62.1, β 85.0, γ 90.0
Sr 0.727 0.708 0.001
Sr 0.748 0.121 0.648
Sr 0.704 0.769 0.353
V 0.041 0.409 0.266
V 0.413 0.674 0.735
V 0.226 0.940 0.001
V 0.248 0.019 0.408
V 0.205 0.426 0.593
F 0.060 0.600 0.477
F 0.074 0.945 0.313
F 0.502 0.550 0.911
F 0.056 0.995 0.834
F 0.123 0.342 0.470
F 0.356 0.491 0.219
F 0.951 0.460 0.090
F 0.877 0.579 0.252
F 0.577 0.830 0.749
F 0.098 0.711 0.782
F 0.515 0.511 0.485
F 0.555 0.029 0.310
F 0.897 0.336 0.692
F 0.938 0.994 0.516
F 0.902 0.873 0.105
F 0.691 0.656 0.636
F 0.763 0.291 0.365
F 0.393 0.078 0.524
F 0.262 0.499 0.724
F 0.331 0.811 0.531
F 0.377 0.258 0.688
F 0.190 0.222 0.277
F 0.227 0.112 0.000
F 0.396 0.830 0.167
F 0.550 0.977 0.896
F 0.227 0.750 0.001
Sr has 9 or 12 F at 2.43–3.00 Å; V has 6 F at 1.71–2.03 Å.

The relaxation of S36 on the coarser k-mesh, printed by the script:
step   energy/eV  volume/Å³  force/(eV/Å)  pressure/GPa  cycles
   1  -328.77865    496.338        0.3789         0.977      37
   2  -328.78774    486.472        0.3951         1.444      22
   3  -328.82391    487.576        0.0989        -0.012      21
   4  -328.82283    487.674        0.2688        -0.399      24
   5  -328.83292    486.024        0.1532        -0.138      21
   6   -328.8382      483.5         0.084         0.174      17
   7  -328.84734    483.763        0.0647        -0.003      21
   8  -328.84513    484.508        0.0776        -0.135      21
   9  -328.85103    484.015        0.0535        -0.009      18
  10  -328.85207    483.528        0.0479        -0.066      25
  11  -328.78968    478.244        0.3417        -0.075      18
  12  -328.85214    482.873        0.0624         0.048      18
  13  -328.85267    482.857        0.0668         0.015      25
  14  -328.85317    482.857        0.0361        -0.007      19

VASP's OSZICAR for S36, on the final 5×3×3 k-mesh:
       N       E                     dE             d eps       ncg     rms          rms(c)
DAV:   1     0.732795174842E+04    0.73280E+04   -0.13261E+05 17792   0.197E+03
DAV:   2     0.123884997924E+04   -0.60891E+04   -0.58418E+04 22818   0.112E+03
DAV:   3    -0.196605827285E+03   -0.14355E+04   -0.13273E+04 30644   0.576E+02
DAV:   4    -0.473080697293E+03   -0.27647E+03   -0.26925E+03 32552   0.335E+02
DAV:   5    -0.504268493532E+03   -0.31188E+02   -0.30525E+02 32736   0.989E+01
DAV:   6    -0.508507719467E+03   -0.42392E+01   -0.40829E+01 32608   0.418E+01    0.526E+01
DAV:   7    -0.339813263983E+03    0.16869E+03   -0.13075E+02 29328   0.797E+01    0.326E+01
DAV:   8    -0.328939453898E+03    0.10874E+02   -0.47180E+01 31632   0.491E+01    0.323E+01
DAV:   9    -0.328546622678E+03    0.39283E+00   -0.35009E+01 32488   0.340E+01    0.244E+01
DAV:  10    -0.328495999286E+03    0.50623E-01   -0.37910E+00 30504   0.151E+01    0.230E+01
DAV:  11    -0.328157762185E+03    0.33824E+00   -0.12922E+00 31760   0.640E+00    0.215E+01
DAV:  12    -0.330941012675E+03   -0.27833E+01   -0.21173E+01 30128   0.247E+01    0.283E+01
DAV:  13    -0.328234413856E+03    0.27066E+01   -0.30574E+00 31080   0.191E+01    0.129E+01
DAV:  14    -0.328448368214E+03   -0.21395E+00   -0.66266E-01 30712   0.434E+00    0.700E+00
DAV:  15    -0.328615323857E+03   -0.16696E+00   -0.83995E-02 30320   0.230E+00    0.634E+00
DAV:  16    -0.328864358077E+03   -0.24903E+00   -0.35015E-01 30056   0.616E+00    0.417E+00
DAV:  17    -0.328883178393E+03   -0.18820E-01   -0.26408E-01 31432   0.444E+00    0.343E+00
DAV:  18    -0.328914946516E+03   -0.31768E-01   -0.69852E-02 32376   0.280E+00    0.274E+00
DAV:  19    -0.328918115872E+03   -0.31694E-02   -0.29645E-02 32160   0.164E+00    0.223E+00
DAV:  20    -0.328910678852E+03    0.74370E-02   -0.13916E-02 31632   0.160E+00    0.180E+00
DAV:  21    -0.328897062061E+03    0.13617E-01   -0.14126E-02 31616   0.149E+00    0.144E+00
DAV:  22    -0.328881318114E+03    0.15744E-01   -0.10843E-02 31560   0.164E+00    0.109E+00
DAV:  23    -0.328868980337E+03    0.12338E-01   -0.15931E-02 31024   0.165E+00    0.779E-01
DAV:  24    -0.328857837262E+03    0.11143E-01   -0.19053E-02 31208   0.194E+00    0.426E-01
DAV:  25    -0.328851722573E+03    0.61147E-02   -0.28342E-02 31136   0.204E+00    0.175E-01
DAV:  26    -0.328852676567E+03   -0.95399E-03   -0.11515E-02 30896   0.657E-01    0.182E-01
DAV:  27    -0.328852474073E+03    0.20249E-03   -0.14904E-03 31472   0.396E-01    0.153E-01
DAV:  28    -0.328852612854E+03   -0.13878E-03   -0.14578E-03 31768   0.304E-01    0.145E-01
DAV:  29    -0.328852734593E+03   -0.12174E-03   -0.40752E-04 28400   0.184E-01    0.128E-01
DAV:  30    -0.328852791446E+03   -0.56853E-04   -0.10353E-03 25000   0.372E-01    0.962E-02
DAV:  31    -0.328852916564E+03   -0.12512E-03   -0.72370E-04 30032   0.153E-01    0.685E-02
DAV:  32    -0.328852971327E+03   -0.54763E-04   -0.14940E-04 17368   0.134E-01    0.523E-02
DAV:  33    -0.328853007339E+03   -0.36012E-04   -0.23903E-04 16856   0.191E-01    0.451E-02
DAV:  34    -0.328853044280E+03   -0.36941E-04   -0.11873E-04 23680   0.621E-02    0.415E-02
DAV:  35    -0.328853058271E+03   -0.13992E-04   -0.15831E-05 13224   0.368E-02    0.373E-02
DAV:  36    -0.328853055438E+03    0.28335E-05   -0.29218E-05 12480   0.456E-02
   1 F= -.32885306E+03 E0= -.32885306E+03  d E =-.420337E-31  mag=     5.0000

S37, as DFT relaxed it:
P1; a 7.483, b 7.711, c 8.353, α 102.6, β 95.5, γ 91.4
Sr 0.032 0.806 0.431
Sr 0.172 0.398 0.947
Sr 0.635 0.166 0.020
V 0.336 0.477 0.373
V 0.098 0.922 0.947
V 0.682 0.652 0.996
V 0.509 0.122 0.589
V 0.904 0.328 0.483
F 0.626 0.994 0.720
F 0.800 0.700 0.205
F 0.829 0.448 0.963
F 0.072 0.329 0.658
F 0.928 0.091 0.420
F 0.130 0.934 0.162
F 0.737 0.311 0.301
F 0.866 0.808 0.946
F 0.573 0.020 0.399
F 0.300 0.052 0.930
F 0.026 0.911 0.732
F 0.449 0.266 0.781
F 0.086 0.359 0.347
F 0.248 0.620 0.548
F 0.507 0.509 0.048
F 0.211 0.603 0.234
F 0.728 0.279 0.617
F 0.605 0.607 0.790
F 0.396 0.305 0.493
F 0.534 0.597 0.402
F 0.356 0.299 0.189
F 0.196 0.703 0.904
F 0.977 0.142 0.993
F 0.878 0.561 0.534
F 0.301 0.990 0.554
F 0.564 0.859 0.055
Sr has 8 or 9 F at 2.37–2.84 Å; V has 6 F at 1.70–2.03 Å.

The relaxation of S37 on the coarser k-mesh, printed by the script:
step   energy/eV  volume/Å³  force/(eV/Å)  pressure/GPa  cycles
   1  -328.71241    473.169        0.4622         0.993      25
   2  -328.71056    463.762        0.4358         1.607      16
   3  -328.75058    467.259        0.0791         0.025      16
   4    -328.745    468.292        0.1599        -0.258      16
   5  -328.75183    469.204        0.1234         -0.03      18
   6  -328.75459    470.103        0.1119        -0.106      18
   7  -328.75826    467.479         0.098        -0.054      16
   8  -328.75979    467.151        0.0775        -0.036      20
   9  -328.76237    467.715        0.0231        -0.031      21

VASP's OSZICAR for S37, on the final 3×3×3 k-mesh:
       N       E                     dE             d eps       ncg     rms          rms(c)
DAV:   1     0.732494547747E+04    0.73249E+04   -0.13276E+05 10840   0.199E+03
DAV:   2     0.119745443927E+04   -0.61275E+04   -0.58887E+04 13848   0.112E+03
DAV:   3    -0.205553181005E+03   -0.14030E+04   -0.12963E+04 18674   0.573E+02
DAV:   4    -0.474022776178E+03   -0.26847E+03   -0.26104E+03 19856   0.329E+02
DAV:   5    -0.504744775756E+03   -0.30722E+02   -0.29997E+02 19936   0.967E+01
DAV:   6    -0.508943115073E+03   -0.41983E+01   -0.40610E+01 19848   0.418E+01    0.525E+01
DAV:   7    -0.338800407343E+03    0.17014E+03   -0.12616E+02 18072   0.799E+01    0.331E+01
DAV:   8    -0.331179621376E+03    0.76208E+01   -0.10651E+02 19208   0.557E+01    0.310E+01
DAV:   9    -0.329545200772E+03    0.16344E+01   -0.19185E+01 19456   0.310E+01    0.265E+01
DAV:  10    -0.328837875260E+03    0.70733E+00   -0.29605E+00 19680   0.145E+01    0.250E+01
DAV:  11    -0.328393425825E+03    0.44445E+00   -0.20040E+00 19104   0.760E+00    0.235E+01
DAV:  12    -0.328049243522E+03    0.34418E+00   -0.26921E+00 18704   0.114E+01    0.169E+01
DAV:  13    -0.328403676044E+03   -0.35443E+00   -0.83621E-01 18774   0.759E+00    0.145E+01
DAV:  14    -0.328426383880E+03   -0.22708E-01   -0.19096E+00 18320   0.140E+01    0.616E+00
DAV:  15    -0.328625492841E+03   -0.19911E+00   -0.53009E-01 19616   0.746E+00    0.412E+00
DAV:  16    -0.328733674226E+03   -0.10818E+00   -0.11237E-01 19568   0.472E+00    0.228E+00
DAV:  17    -0.328752006723E+03   -0.18332E-01   -0.12625E-01 19176   0.448E+00    0.133E+00
DAV:  18    -0.328761004201E+03   -0.89975E-02   -0.47047E-02 19696   0.195E+00    0.106E+00
DAV:  19    -0.328762128642E+03   -0.11244E-02   -0.16361E-02 19128   0.913E-01    0.758E-01
DAV:  20    -0.328760676231E+03    0.14524E-02   -0.12288E-02 18704   0.139E+00    0.419E-01
DAV:  21    -0.328761470127E+03   -0.79390E-03   -0.10883E-02 19400   0.101E+00    0.317E-01
DAV:  22    -0.328761586438E+03   -0.11631E-03   -0.44878E-03 18944   0.630E-01    0.213E-01
DAV:  23    -0.328761739218E+03   -0.15278E-03   -0.13865E-03 19240   0.293E-01    0.137E-01
DAV:  24    -0.328761735393E+03    0.38246E-05   -0.61197E-04 18312   0.310E-01    0.867E-02
DAV:  25    -0.328761770489E+03   -0.35096E-04   -0.31287E-04 18384   0.126E-01    0.611E-02
DAV:  26    -0.328761767467E+03    0.30221E-05   -0.42723E-05  9120   0.858E-02
   1 F= -.32876177E+03 E0= -.32876177E+03  d E =-.110241E-25  mag=     5.0000

S38, as DFT relaxed it:
P1; a 5.250, b 9.036, c 10.685, α 108.0, β 98.4, γ 102.7
Sr 0.435 0.039 0.828
Sr 0.308 0.178 0.446
Sr 0.701 0.517 0.062
V 0.989 0.318 0.754
V 0.759 0.660 0.718
V 0.170 0.274 0.167
V 0.373 0.896 0.154
V 0.076 0.789 0.446
F 0.699 0.314 0.842
F 0.332 0.979 0.583
F 0.162 0.472 0.161
F 0.483 0.330 0.284
F 0.540 0.790 0.717
F 0.000 0.525 0.727
F 0.574 0.758 0.154
F 0.928 0.731 0.579
F 0.486 0.932 0.014
F 0.608 0.061 0.286
F 0.316 0.686 0.445
F 0.988 0.123 0.775
F 0.825 0.625 0.310
F 0.151 0.050 0.165
F 0.637 0.610 0.852
F 0.025 0.298 0.314
F 0.208 0.440 0.913
F 0.235 0.869 0.313
F 0.873 0.183 0.034
F 0.076 0.738 0.060
F 0.264 0.301 0.670
F 0.555 0.496 0.575
F 0.381 0.250 0.032
F 0.897 0.936 0.440
F 0.756 0.229 0.592
F 0.029 0.830 0.829
Sr has 8 or 10 F at 2.38–2.78 Å; V has 6 F at 1.72–2.04 Å.

The relaxation of S38 on the coarser k-mesh, printed by the script:
step   energy/eV  volume/Å³  force/(eV/Å)  pressure/GPa  cycles
   1  -328.60948    496.607        0.3996         0.959       5
   2  -328.60968    486.725        0.4279         1.509      16
   3  -328.65138    488.707        0.0924         0.126      19
   4  -328.66031    485.953        0.1288        -0.252      18
   5  -328.67983    482.345        0.1519        -0.293      19
   6  -328.69421    478.501        0.2016        -0.329      18
   7  -328.70805    474.556        0.2087         -0.28      18
   8   -328.7205    470.634         0.195        -0.222      20
   9  -328.73035    466.002        0.1512        -0.052      18
  10  -328.73463    461.738        0.1763          0.28      17
  11  -328.74641    459.395         0.126         0.039      15
  12  -328.75536     456.09        0.1759         -0.13      16
  13  -328.76658    455.152        0.2006         0.028      17
  14  -328.76584    455.257        0.2664        -0.173      15
  15   -328.7691    460.124        0.1634        -0.104      17
  16  -328.77124    455.039        0.1807         0.059      15
  17  -328.76893    457.822        0.2816        -0.223      15
  18  -328.78673    454.954        0.1237         0.053      17
  19   -328.7902    456.663        0.0854        -0.056      17
  20  -328.79325     457.72        0.0717        -0.043      19
  21  -328.79461    457.221        0.0574         0.189      14
  22  -328.79446    458.952        0.0433        -0.171      19
  23  -328.79551    457.698        0.0326        -0.015      17

VASP's OSZICAR for S38, on the final 5×3×3 k-mesh:
       N       E                     dE             d eps       ncg     rms          rms(c)
DAV:   1     0.738545152220E+04    0.73855E+04   -0.13302E+05 17784   0.200E+03
DAV:   2     0.120536828799E+04   -0.61801E+04   -0.59411E+04 22680   0.114E+03
DAV:   3    -0.206750316620E+03   -0.14121E+04   -0.13032E+04 30700   0.575E+02
DAV:   4    -0.474183869323E+03   -0.26743E+03   -0.26005E+03 32488   0.330E+02
DAV:   5    -0.504427157780E+03   -0.30243E+02   -0.29558E+02 32752   0.985E+01
DAV:   6    -0.508506201166E+03   -0.40790E+01   -0.39176E+01 32496   0.420E+01    0.519E+01
DAV:   7    -0.339869215951E+03    0.16864E+03   -0.11451E+02 29752   0.793E+01    0.344E+01
DAV:   8    -0.331094619133E+03    0.87746E+01   -0.40625E+01 31528   0.472E+01    0.363E+01
DAV:   9    -0.327933217348E+03    0.31614E+01   -0.34913E+01 32504   0.383E+01    0.282E+01
DAV:  10    -0.327719030882E+03    0.21419E+00   -0.74187E+00 30896   0.167E+01    0.224E+01
DAV:  11    -0.327988645912E+03   -0.26962E+00   -0.37313E-01 31752   0.669E+00    0.206E+01
DAV:  12    -0.328799302830E+03   -0.81066E+00   -0.20736E+00 29952   0.164E+01    0.115E+01
DAV:  13    -0.328422119803E+03    0.37718E+00   -0.17789E+00 32048   0.169E+01    0.693E+00
DAV:  14    -0.328738369141E+03   -0.31625E+00   -0.38057E-01 31800   0.684E+00    0.490E+00
DAV:  15    -0.328841410804E+03   -0.10304E+00   -0.26113E-01 31368   0.727E+00    0.280E+00
DAV:  16    -0.328817553911E+03    0.23857E-01   -0.81307E-02 32264   0.306E+00    0.202E+00
DAV:  17    -0.328803995083E+03    0.13559E-01   -0.36094E-02 31864   0.280E+00    0.119E+00
DAV:  18    -0.328799728064E+03    0.42670E-02   -0.29915E-02 32104   0.186E+00    0.716E-01
DAV:  19    -0.328799987639E+03   -0.25957E-03   -0.59441E-03 32184   0.758E-01    0.664E-01
DAV:  20    -0.328796533648E+03    0.34540E-02   -0.55709E-03 31352   0.966E-01    0.408E-01
DAV:  21    -0.328795836829E+03    0.69682E-03   -0.52929E-03 31272   0.779E-01    0.169E-01
DAV:  22    -0.328795915159E+03   -0.78330E-04   -0.18475E-03 31816   0.300E-01    0.131E-01
DAV:  23    -0.328795808655E+03    0.10650E-03   -0.31142E-04 26864   0.204E-01    0.796E-02
DAV:  24    -0.328795784566E+03    0.24089E-04   -0.36227E-04 31088   0.162E-01    0.480E-02
DAV:  25    -0.328795777302E+03    0.72638E-05   -0.66571E-05 17624   0.122E-01
   1 F= -.32879578E+03 E0= -.32879578E+03  d E =-.393305E-17  mag=     5.0001

S39, as DFT relaxed it:
P1; a 5.242, b 9.052, c 10.689, α 108.2, β 98.9, γ 102.8
Sr 0.460 0.045 0.829
Sr 0.320 0.182 0.445
Sr 0.727 0.526 0.061
V 0.011 0.324 0.753
V 0.782 0.667 0.718
V 0.198 0.282 0.167
V 0.400 0.904 0.157
V 0.101 0.793 0.446
F 0.723 0.321 0.842
F 0.358 0.986 0.583
F 0.187 0.478 0.159
F 0.508 0.337 0.288
F 0.565 0.797 0.715
F 0.022 0.532 0.731
F 0.606 0.770 0.158
F 0.344 0.693 0.441
F 0.513 0.941 0.017
F 0.635 0.070 0.292
F 0.960 0.734 0.580
F 0.011 0.129 0.772
F 0.845 0.627 0.309
F 0.177 0.057 0.167
F 0.656 0.620 0.852
F 0.046 0.306 0.311
F 0.236 0.445 0.913
F 0.252 0.874 0.312
F 0.904 0.184 0.030
F 0.105 0.744 0.058
F 0.285 0.309 0.669
F 0.576 0.502 0.574
F 0.416 0.259 0.036
F 0.916 0.938 0.441
F 0.775 0.237 0.591
F 0.054 0.839 0.831
Sr has 8 or 10 F at 2.37–2.74 Å; V has 6 F at 1.72–2.04 Å.

The relaxation of S39 on the coarser k-mesh, printed by the script:
step   energy/eV  volume/Å³  force/(eV/Å)  pressure/GPa  cycles
   1  -328.63473    490.786        0.4012         0.967       5
   2  -328.64827    481.023        0.4256         1.438      14
   3  -328.67961    479.083        0.1233        -0.006      17
   4  -328.68769    478.959        0.1878        -0.433      14
   5   -328.7074    475.111        0.0982        -0.019      19
   6  -328.71508    470.406         0.094         0.205      19
   7  -328.72151    467.661        0.1086         0.183      17
   8  -328.72449    464.443        0.0965        -0.008      18
   9  -328.72644    464.099        0.1074        -0.101      17
  10  -328.73013     458.01        0.0915         0.007      16
  11  -328.73489    457.725        0.0609         0.121      18
  12  -328.73419    453.103        0.1509         0.188      15
  13  -328.74694    454.489        0.2271        -0.106      18
  14  -328.75387    454.026         0.207        -0.078      15
  15  -328.76511    456.946        0.2472        -0.223      16
  16  -328.72952    451.845        0.3135         0.008      17
  17  -328.74264    455.551        0.2046         0.366      17
  18  -328.78328    455.522        0.1039         -0.09      16
  19  -328.78184    454.885        0.1406         0.188      17
  20  -328.78981     455.32          0.11         0.035      17
  21  -328.78459    455.801        0.1491        -0.103      16
  22  -328.79248    455.767        0.0632        -0.017      16
  23  -328.78255    456.725        0.1036         0.074      19
  24  -328.79171    455.767        0.0639        -0.028      33
  25  -328.77526     464.93        0.1121        -0.568      16
  26  -328.79167    455.876        0.0375         0.025      15

VASP's OSZICAR for S39, on the final 5×3×3 k-mesh:
       N       E                     dE             d eps       ncg     rms          rms(c)
DAV:   1     0.726461662064E+04    0.72646E+04   -0.13411E+05 17960   0.198E+03
DAV:   2     0.112935357083E+04   -0.61353E+04   -0.58888E+04 23010   0.113E+03
DAV:   3    -0.242521413099E+03   -0.13719E+04   -0.12667E+04 31140   0.555E+02
DAV:   4    -0.480603790479E+03   -0.23808E+03   -0.23169E+03 33070   0.306E+02
DAV:   5    -0.505528863896E+03   -0.24925E+02   -0.24343E+02 33110   0.891E+01
DAV:   6    -0.508779302813E+03   -0.32504E+01   -0.31020E+01 32960   0.374E+01    0.521E+01
DAV:   7    -0.339554755597E+03    0.16922E+03   -0.56576E+01 30180   0.788E+01    0.342E+01
DAV:   8    -0.331211255925E+03    0.83435E+01   -0.52706E+01 32220   0.473E+01    0.364E+01
DAV:   9    -0.328146233849E+03    0.30650E+01   -0.17434E+01 32880   0.371E+01    0.288E+01
DAV:  10    -0.327698053124E+03    0.44818E+00   -0.51254E+00 31430   0.157E+01    0.223E+01
DAV:  11    -0.328012036916E+03   -0.31398E+00   -0.34710E-01 32400   0.612E+00    0.205E+01
DAV:  12    -0.328777089528E+03   -0.76505E+00   -0.23928E+00 30620   0.172E+01    0.109E+01
DAV:  13    -0.328470559787E+03    0.30653E+00   -0.15556E+00 32270   0.163E+01    0.686E+00
DAV:  14    -0.328756794401E+03   -0.28623E+00   -0.35929E-01 32650   0.667E+00    0.479E+00
DAV:  15    -0.328837802648E+03   -0.81008E-01   -0.27431E-01 31790   0.732E+00    0.269E+00
DAV:  16    -0.328817542077E+03    0.20261E-01   -0.73239E-02 32650   0.269E+00    0.202E+00
DAV:  17    -0.328800716953E+03    0.16825E-01   -0.37759E-02 32280   0.290E+00    0.117E+00
DAV:  18    -0.328796080938E+03    0.46360E-02   -0.31161E-02 32410   0.204E+00    0.677E-01
DAV:  19    -0.328795999371E+03    0.81567E-04   -0.63417E-03 32180   0.679E-01    0.664E-01
DAV:  20    -0.328792661213E+03    0.33382E-02   -0.42370E-03 32040   0.983E-01    0.388E-01
DAV:  21    -0.328791913781E+03    0.74743E-03   -0.49492E-03 31730   0.789E-01    0.170E-01
DAV:  22    -0.328791976197E+03   -0.62417E-04   -0.15467E-03 32150   0.280E-01    0.131E-01
DAV:  23    -0.328791854762E+03    0.12144E-03   -0.22439E-04 27610   0.200E-01    0.797E-02
DAV:  24    -0.328791818102E+03    0.36660E-04   -0.30127E-04 30650   0.160E-01    0.483E-02
DAV:  25    -0.328791812613E+03    0.54898E-05   -0.59284E-05 20260   0.120E-01
   1 F= -.32879181E+03 E0= -.32879181E+03  d E =-.310593E-29  mag=     5.0001

S40, as DFT relaxed it:
P1; a 5.228, b 9.527, c 10.419, α 66.0, β 89.1, γ 78.5
Sr 0.943 0.208 0.548
Sr 0.152 0.641 0.855
Sr 0.024 0.850 0.127
V 0.690 0.313 0.894
V 0.396 0.382 0.202
V 0.291 0.566 0.544
V 0.575 0.907 0.832
V 0.458 0.954 0.373
F 0.806 0.729 0.979
F 0.396 0.254 0.933
F 0.166 0.958 0.280
F 0.578 0.458 0.505
F 0.896 0.152 0.035
F 0.384 0.085 0.695
F 0.055 0.683 0.606
F 0.870 0.941 0.731
F 0.264 0.859 0.920
F 0.626 0.991 0.950
F 0.126 0.649 0.371
F 0.458 0.495 0.736
F 0.230 0.343 0.363
F 0.563 0.429 0.020
F 0.908 0.446 0.846
F 0.641 0.881 0.250
F 0.799 0.229 0.770
F 0.537 0.768 0.760
F 0.708 0.332 0.294
F 0.723 0.979 0.454
F 0.129 0.403 0.601
F 0.235 0.016 0.488
F 0.478 0.740 0.493
F 0.108 0.417 0.096
F 0.339 0.595 0.152
F 0.442 0.165 0.232
Sr has 8 or 9 F at 2.39–2.72 Å; V has 6 F at 1.73–2.06 Å.

The relaxation of S40 on the coarser k-mesh, printed by the script:
step   energy/eV  volume/Å³  force/(eV/Å)  pressure/GPa  cycles
   1  -328.78929    468.195        0.4007         1.007      25
   2  -328.78973    458.888        0.4083         1.645      15
   3  -328.82781    464.182        0.0622        -0.055      15
   4   -328.8273    463.693        0.0592        -0.122      19
   5  -328.83103    463.243        0.0335             0      18

VASP's OSZICAR for S40, on the final 5×3×3 k-mesh:
       N       E                     dE             d eps       ncg     rms          rms(c)
DAV:   1     0.736859740382E+04    0.73686E+04   -0.13298E+05 17744   0.200E+03
DAV:   2     0.122646858919E+04   -0.61421E+04   -0.59015E+04 22736   0.113E+03
DAV:   3    -0.198734678534E+03   -0.14252E+04   -0.13159E+04 30628   0.576E+02
DAV:   4    -0.473944163245E+03   -0.27521E+03   -0.26748E+03 32616   0.335E+02
DAV:   5    -0.505306461374E+03   -0.31362E+02   -0.30658E+02 32736   0.985E+01
DAV:   6    -0.509594447838E+03   -0.42880E+01   -0.41461E+01 32648   0.421E+01    0.537E+01
DAV:   7    -0.339517432847E+03    0.17008E+03   -0.14006E+02 29536   0.800E+01    0.329E+01
DAV:   8    -0.328735901284E+03    0.10782E+02   -0.45282E+01 31648   0.464E+01    0.280E+01
DAV:   9    -0.327804064836E+03    0.93184E+00   -0.16826E+01 32296   0.315E+01    0.219E+01
DAV:  10    -0.328228938098E+03   -0.42487E+00   -0.43446E+00 31488   0.149E+01    0.191E+01
DAV:  11    -0.328497421681E+03   -0.26848E+00   -0.46843E-01 32480   0.673E+00    0.159E+01
DAV:  12    -0.328238902386E+03    0.25852E+00   -0.24559E+00 29848   0.172E+01    0.596E+00
DAV:  13    -0.328694931324E+03   -0.45603E+00   -0.60319E-01 31584   0.840E+00    0.336E+00
DAV:  14    -0.328814015887E+03   -0.11908E+00   -0.14406E-01 32424   0.462E+00    0.204E+00
DAV:  15    -0.328827946313E+03   -0.13930E-01   -0.47578E-02 31352   0.202E+00    0.128E+00
DAV:  16    -0.328827954687E+03   -0.83740E-05   -0.18020E-02 32272   0.137E+00    0.589E-01
DAV:  17    -0.328829806703E+03   -0.18520E-02   -0.86097E-03 32056   0.811E-01    0.316E-01
DAV:  18    -0.328830046218E+03   -0.23952E-03   -0.31098E-03 31192   0.566E-01    0.209E-01
DAV:  19    -0.328830330162E+03   -0.28394E-03   -0.21141E-03 32184   0.375E-01    0.136E-01
DAV:  20    -0.328830427748E+03   -0.97586E-04   -0.55467E-04 28320   0.183E-01    0.957E-02
DAV:  21    -0.328830479905E+03   -0.52157E-04   -0.72295E-04 27592   0.182E-01    0.576E-02
DAV:  22    -0.328830492831E+03   -0.12926E-04   -0.21878E-04 20632   0.119E-01    0.353E-02
DAV:  23    -0.328830506459E+03   -0.13628E-04   -0.58545E-05 16384   0.673E-02    0.213E-02
DAV:  24    -0.328830508699E+03   -0.22399E-05   -0.38169E-05 13632   0.456E-02
   1 F= -.32883051E+03 E0= -.32883051E+03  d E =-.138807E-43  mag=     5.0000

Further known sources of error: the choice of spin order or orbital filling.
